# Carrier masses: Na4MnSiPt2Pb4CSeF36, polymorph S87

The nominal charges in Na4MnSiPt2Pb4CSeF36 are Na +1, Mn +4, Si +4, Pt +4, Pb +2, C +4, Se +4 and F -1.

Band edges (VASP, r²SCAN+U without spin–orbit coupling; interpolated by BoltzTraP2)
| State | Share that it stands for at 300 K | k-points | Valence top (eV) | Conduction bottom (eV) | Gap (eV) | Fit's miss at held-out points (meV) |
| --- | --- | --- | --- | --- | --- | --- |
| S87 | 1.00 | 112 | −0.078 | 2.450 | 2.528 | 0.1 |

Spins
U − J is 2.5 eV on Mn d, as fixed by matching HSE06's moment in this compound. The moments were started parallel, which needn't be the lowest order, and the cell ended with 3.0 μB. That state is kept at every temperature. That parts the two spins' edges by 1 meV for holes and 607 meV for electrons. Once heat disorders the moments both spins would count alike, which can double a band's effective density of states and add up to (k/e) ln 2 to the size of its Seebeck coefficient.

Effective masses at 300 K and a net doping of 10¹⁷ per cm³, in mₑ (BoltzTraP2; the conductivity mass is the harmonic mean of three perpendicular axes; k and [u v w], a lattice direction within 8°, refer to the cell that was run, which may be oblique and unlike the conventional one, and directions in round brackets are Cartesian in its frame; ± is the largest change with a tenth of the k-points left out)
| State | Carriers | Edge at k | Valleys there, with spin | Band's width (eV) | Conductivity mass | Lightest | Heaviest | Density-of-states mass |
| --- | --- | --- | --- | --- | --- | --- | --- | --- |
| S87 | holes | (0.333, 0.333, 0), in a valley that is flat to 3 meV as far as (0.5, 0, 0) | 2 | 0.02 | over 30 | over 30 along (0.96, 0.12, 0.26) | over 30 along (−0.12, −0.66, 0.74) | flat |
| S87 | electrons | (0, 0.5, 0) | 1 | 0.00 | over 30 | over 30 along (−0.27, −0.40, 0.88) | over 30 along (0.10, 0.89, 0.44) | flat |

The undoped crystal, with the gap for atoms at rest as these bands have it
| State | T (K) | Gap (eV) | N_c (per cm³) | N_v (per cm³) | Carriers of each kind (per cm³) |
| --- | --- | --- | --- | --- | --- |
| S87 | 300 | 2.53 | 1.4×10²¹ | 2.6×10²¹ | 1.1 |
| S87 | 600 | 2.53 | 1.5×10²¹ | 4.1×10²¹ | 5.9×10¹⁰ |
| S87 | 900 | 2.53 | 1.5×10²¹ | 5.3×10²¹ | 2.4×10¹⁴ |

No mobility from the Boltzmann equation
For holes and electrons: Moments that heat has disordered would scatter the carriers and change their bands, which this calculation leaves out.

The open shells' filling is the one in which this run settled, from one start. If another filling lies lower, the gap and the bands' widths could differ.

Wall time and hardware
VASP, r²SCAN+U, the density and the bands at 112 k-points, with their fit; 50 atoms; 8537 s on 60 CPUs (AMD EPYC)
BoltzTraP2, four fits of the bands with their transport sums; 50 atoms; 32 s on 4 CPUs (Intel Xeon)
BoltzTraP2, one fit with the sums for the Hall factor; 50 atoms; 17 s on 16 CPUs (AMD EPYC)
